# Tests for magnetic moments: Lu6GeAu

Lu6GeAu is treated as an alloy, with no charges.

Our DFT code, spin-polarised r²SCAN, polymorph F3 (state F3-1), seeded moments: parallel (some lines and columns)
Crystal: 16 atoms, lattice volume = 404.006 Å³
Starting moments: Σ|m| = 16 μB on 16 of 16 sites
SCF iter   1: F=-210898.510733 eV  dr2=1.10e3  M=2.711 μB ∫|m|=2.711 μB
SCF iter   2: F=-211843.825089 eV  dr2=2.74e1  M=1.771 μB ∫|m|=1.771 μB
SCF iter  46: F=-211864.994205 eV  dr2=1.71e-5  M=0.332 μB ∫|m|=0.554 μB
SCF iter  90: F=-211864.992849 eV  dr2=4.20e-8  M=0.065 μB ∫|m|=0.097 μB
SCF converged after 90 iterations
Magnetization: 0.0650 μB (183.0325 up, 182.9675 down)
Absolute magnetization: 0.0977 μB (∫|ρ↑−ρ↓|, with the PAW one-centre terms)
E sigma→0 (E₀):  -211864.956991 eV

Our DFT code, spin-polarised r²SCAN, polymorph F3 (state F3-1), seeded moments: opposed 1 (some lines and columns)
Crystal: 16 atoms, lattice volume = 404.006 Å³
Starting moments: Σ|m| = 16 μB on 16 of 16 sites
SCF iter   1: F=-210898.452528 eV  dr2=1.10e3  M=-0.266 μB ∫|m|=2.386 μB
SCF iter   2: F=-211843.465205 eV  dr2=2.78e1  M=0.186 μB ∫|m|=1.367 μB
SCF iter  46: F=-211864.992925 eV  dr2=3.85e-7  M=0.078 μB ∫|m|=0.118 μB
SCF iter  90: F=-211864.992839 eV  dr2=9.37e-9  M=0.081 μB ∫|m|=0.121 μB
SCF converged after 90 iterations
Magnetization: 0.0806 μB (183.0403 up, 182.9597 down)
Absolute magnetization: 0.1223 μB (∫|ρ↑−ρ↓|, with the PAW one-centre terms)
E sigma→0 (E₀):  -211864.956994 eV

Our DFT code, spin-polarised r²SCAN, polymorph F3 (state F3-1), seeded moments: opposed 2 (some lines and columns)
Crystal: 16 atoms, lattice volume = 404.006 Å³
Starting moments: Σ|m| = 16 μB on 16 of 16 sites
SCF iter   1: F=-210898.037335 eV  dr2=1.10e3  M=0.039 μB ∫|m|=2.436 μB
SCF iter   2: F=-211843.520460 eV  dr2=2.78e1  M=0.085 μB ∫|m|=1.344 μB
SCF iter  29: F=-211864.993004 eV  dr2=1.71e-6  M=-0.061 μB ∫|m|=0.162 μB
SCF iter  56: F=-211864.992858 eV  dr2=6.53e-10  M=-0.001 μB ∫|m|=0.014 μB
SCF converged after 56 iterations
Magnetization: -0.0008 μB (182.9996 up, 183.0004 down)
Absolute magnetization: 0.0144 μB (∫|ρ↑−ρ↓|, with the PAW one-centre terms)
E sigma→0 (E₀):  -211864.956984 eV

Our DFT code, spin-polarised r²SCAN, polymorph F3 (state F3-1), a start without moments: after the fixed-moment scan (some lines and columns)
Crystal: 16 atoms, lattice volume = 404.006 Å³
SCF iter   1: F=-210747.131135 eV  dr2=1.29e3  M=0.000 μB ∫|m|=0.000 μB
SCF iter   2: F=-211829.211765 eV  dr2=4.43e1  M=0.000 μB ∫|m|=0.000 μB
SCF iter   9: F=-211864.991021 eV  dr2=2.34e-3  M=0.000 μB ∫|m|=0.000 μB
SCF iter  17: F=-211864.992858 eV  dr2=2.39e-7  M=0.000 μB ∫|m|=0.000 μB
SCF converged after 17 iterations
Magnetization: 0.0000 μB (183.0000 up, 183.0000 down)
Absolute magnetization: 0.0000 μB (∫|ρ↑−ρ↓|)
E sigma→0 (E₀):  -211864.956983 eV

Fixed total moments in r²SCAN, polymorph F3 (state F3-1)
M (μB a cell)  E (eV)         above M = 0 (meV a cell)
0.4            -211864.96306  -6.07
0.8            -211864.96686  -9.87
1.6            -211864.9619   -4.91
3.2            -211864.91882  38.17
6.4            -211864.73258  224.41

Our DFT code, spin-polarised r²SCAN, polymorph F2 (state F2-36), seeded moments: parallel (some lines and columns)
Crystal: 48 atoms, lattice volume = 1222.804 Å³
Starting moments: Σ|m| = 48 μB on 48 of 48 sites
SCF iter   1: F=-632079.329919 eV  dr2=3.97e3  M=7.255 μB ∫|m|=7.257 μB
SCF iter   2: F=-635478.339785 eV  dr2=1.43e2  M=5.247 μB ∫|m|=5.248 μB
SCF iter  46: F=-635594.867913 eV  dr2=6.37e-5  M=6.305 μB ∫|m|=8.186 μB
SCF iter  90: F=-635594.866527 eV  dr2=2.26e-6  M=5.974 μB ∫|m|=8.106 μB
SCF converged after 90 iterations
Magnetization: 5.9743 μB (551.9871 up, 546.0129 down)
Absolute magnetization: 8.1733 μB (∫|ρ↑−ρ↓|, with the PAW one-centre terms)
E sigma→0 (E₀):  -635594.768377 eV

Our DFT code, spin-polarised r²SCAN, polymorph F2 (state F2-36), seeded moments: opposed 1 (some lines and columns)
Crystal: 48 atoms, lattice volume = 1222.804 Å³
Starting moments: Σ|m| = 48 μB on 48 of 48 sites
SCF iter   1: F=-632080.332397 eV  dr2=3.97e3  M=-0.891 μB ∫|m|=6.992 μB
SCF iter   2: F=-635482.194538 eV  dr2=1.39e2  M=-0.339 μB ∫|m|=4.233 μB
SCF iter  46: F=-635594.733339 eV  dr2=4.31e-7  M=-0.004 μB ∫|m|=0.497 μB
SCF iter  90: F=-635594.733060 eV  dr2=6.25e-8  M=-0.015 μB ∫|m|=0.378 μB
SCF converged after 90 iterations
Magnetization: -0.0148 μB (548.9926 up, 549.0074 down)
Absolute magnetization: 0.3799 μB (∫|ρ↑−ρ↓|, with the PAW one-centre terms)
E sigma→0 (E₀):  -635594.612020 eV

Our DFT code, spin-polarised r²SCAN, polymorph F2 (state F2-36), seeded moments: opposed 2 (some lines and columns)
Crystal: 48 atoms, lattice volume = 1222.804 Å³
Starting moments: Σ|m| = 48 μB on 48 of 48 sites
SCF iter   1: F=-632079.584887 eV  dr2=3.97e3  M=-0.130 μB ∫|m|=7.002 μB
SCF iter   2: F=-634624.976670 eV  dr2=1.09e3  M=-1.376 μB ∫|m|=8.198 μB
SCF iter  52: F=-635594.734335 eV  dr2=1.18e-5  M=-0.062 μB ∫|m|=0.820 μB
SCF iter 103: F=-635594.733261 eV  dr2=1.87e-6  M=-0.015 μB ∫|m|=0.478 μB
SCF converged after 103 iterations
Magnetization: -0.0151 μB (548.9925 up, 549.0075 down)
Absolute magnetization: 0.4807 μB (∫|ρ↑−ρ↓|, with the PAW one-centre terms)
E sigma→0 (E₀):  -635594.612263 eV

Fixed total moments in r²SCAN, polymorph F2 (state F2-36). The parallel start kept small moments, so its end isn't the state with M = 0
M (μB a cell)  E (eV)         above that end (meV a cell)
2.4            -635594.74335  25.02
9.6            -635594.75229  16.09
19.2           -635594.21142  556.96

Our DFT code, spin-polarised r²SCAN, polymorph S152, seeded moments: parallel (some lines and columns)
Crystal: 24 atoms, lattice volume = 614.424 Å³
Starting moments: Σ|m| = 24 μB on 24 of 24 sites
SCF iter   1: F=-314416.705586 eV  dr2=3.56e3  M=4.175 μB ∫|m|=4.176 μB
SCF iter   2: F=-317670.588968 eV  dr2=1.32e2  M=2.461 μB ∫|m|=2.461 μB
SCF iter  10: F=-317797.452560 eV  dr2=2.11e-2  M=1.220 μB ∫|m|=1.962 μB
SCF iter  19: F=-317797.515879 eV  dr2=9.16e-8  M=0.223 μB ∫|m|=3.807 μB
SCF converged after 19 iterations
Magnetization: 0.2226 μB (274.6113 up, 274.3887 down)
Absolute magnetization: 3.8365 μB (∫|ρ↑−ρ↓|, with the PAW one-centre terms)
E sigma→0 (E₀):  -317797.475944 eV

Our DFT code, spin-polarised r²SCAN, polymorph S152, seeded moments: opposed 1 (some lines and columns)
Crystal: 24 atoms, lattice volume = 614.424 Å³
Starting moments: Σ|m| = 24 μB on 24 of 24 sites
SCF iter   1: F=-314403.387766 eV  dr2=3.57e3  M=0.305 μB ∫|m|=3.728 μB
SCF iter   2: F=-317670.083740 eV  dr2=1.32e2  M=-0.119 μB ∫|m|=2.526 μB
SCF iter  10: F=-317797.150453 eV  dr2=3.61e-1  M=0.380 μB ∫|m|=2.616 μB
SCF iter  18: F=-317797.515879 eV  dr2=3.87e-8  M=0.223 μB ∫|m|=3.807 μB
SCF converged after 18 iterations
Magnetization: 0.2227 μB (274.6114 up, 274.3886 down)
Absolute magnetization: 3.8360 μB (∫|ρ↑−ρ↓|, with the PAW one-centre terms)
E sigma→0 (E₀):  -317797.475944 eV

Our DFT code, spin-polarised r²SCAN, polymorph S152, seeded moments: opposed 2 (some lines and columns)
Crystal: 24 atoms, lattice volume = 614.424 Å³
Starting moments: Σ|m| = 24 μB on 24 of 24 sites
SCF iter   1: F=-314407.321247 eV  dr2=3.57e3  M=0.592 μB ∫|m|=3.906 μB
SCF iter   2: F=-317693.530489 eV  dr2=1.11e2  M=0.186 μB ∫|m|=2.027 μB
SCF iter  47: F=-317797.480049 eV  dr2=8.70e-6  M=1.171 μB ∫|m|=3.057 μB
SCF iter  93: F=-317797.480372 eV  dr2=7.48e-7  M=1.120 μB ∫|m|=3.209 μB
SCF converged after 93 iterations
Magnetization: 1.1197 μB (275.0599 up, 273.9401 down)
Absolute magnetization: 3.2334 μB (∫|ρ↑−ρ↓|, with the PAW one-centre terms)
E sigma→0 (E₀):  -317797.433899 eV

Fixed total moments in r²SCAN, polymorph S152. The parallel start kept small moments, so its end isn't the state with M = 0
M (μB a cell)  E (eV)         above that end (meV a cell)
0.6            -317797.42931  46.63
1.2            -317797.46839  7.55
2.4            -317797.43419  41.75
4.8            -317797.37587  100.08
9.6            -317796.89504  580.91
